# A search for spin spirals for S34: FrMnCl3

Its self-consistent runs, the preliminary ones and those for corrections included. Energies and band edges depend on the cutoff and k-points, and different programs and functionals share no zero. A gap that is reported also takes in k-points off these meshes
| Program | Functional | Cutoff (eV) | Cell | Å³/atom | k-points | Energy (eV) | Band edges on its mesh (eV) | Pressure (GPa) | Largest force (eV/Å) |
| --- | --- | --- | --- | --- | --- | --- | --- | --- | --- |
| Our DFT code | r2scan+rvv10 (spin) | 500 | Fr4Mn4Cl12 | 27.673 | 13 | −87529.05371 | 4.9470 8.6618 | −0.281 | 0.0622 |
| Our DFT code | r2scan+rvv10 (spin) | 500 | Fr8Mn8Cl24 | 27.673 | 7 | −175057.95558 | 5.3912 8.4290 | −0.162 | 0.1011 |
| Our DFT code | r2scan+rvv10 (spin) | 500 | Fr8Mn8Cl24 | 27.673 | 7 | −175057.94288 | 5.2188 8.2379 | −0.147 | 0.0606 |
| Our DFT code | r2scan+rvv10 (spin) | 500 | Fr4Mn4Cl12 | 27.673 | 13 | −87529.00873 | 5.0114 8.2761 | −0.206 | 0.0644 |
| Our DFT code | r2scan+rvv10 (spin) | 500 | Fr4Mn4Cl12 | 27.673 | 13 | −87528.96997 | 5.4015 8.1864 | −0.146 | 0.1062 |
| Our DFT code | r2scan+rvv10 (spin) | 500 | Fr8Mn8Cl24 | 27.673 | 7 | −175057.99596 | 5.4041 8.4344 | −0.193 | 0.0925 |
| Our DFT code | r2scan+rvv10 (spin) | 500 | Fr8Mn8Cl24 | 27.673 | 7 | −175058.02576 | 5.3844 8.2595 | −0.215 | 0.0882 |
| Our DFT code | r2scan+rvv10 (spin) | 500 | Fr8Mn8Cl24 | 27.673 | 7 | −175057.99384 | 5.3943 8.4299 | −0.192 | 0.1030 |
| Our DFT code | r2scan+rvv10 (spin) | 500 | Fr8Mn8Cl24 | 27.673 | 7 | −175057.85970 | 5.4760 8.1260 | −0.080 | 0.0426 |
| Our DFT code | r2scan+rvv10 (spin) | 500 | Fr8Mn8Cl24 | 27.673 | 7 | −175058.02565 | 5.3839 8.2538 | −0.215 | 0.1047 |
| Our DFT code | r2scan+rvv10 (spin) | 500 | Fr4Mn4Cl12 | 27.673 | 13 | −87528.88268 | 5.4794 7.9852 | −0.005 | 0.0425 |
| Our DFT code | r2scan+rvv10 (spin) | 500 | Fr8Mn8Cl24 | 27.673 | 7 | −175057.76533 | 5.4794 7.9851 | −0.005 | 0.0425 |
| Our DFT code | r2scan+rvv10 (spin) | 500 | Fr8Mn8Cl24 | 27.673 | 7 | −175057.76526 | 5.4794 7.9851 | −0.005 | 0.0425 |
| Our DFT code | r2scan+rvv10 (spin) | 500 | Fr8Mn8Cl24 | 27.673 | 7 | −175057.76535 | 5.4794 7.9851 | −0.005 | 0.0425 |
| Our DFT code | r2scan+rvv10 (spin) | 500 | Fr8Mn8Cl24 | 27.673 | 7 | −175058.03445 | 5.1652 8.5530 | −0.223 | 0.0807 |
| Our DFT code | r2scan+rvv10 (spin) | 500 | Fr8Mn8Cl24 | 27.673 | 7 | −175057.99376 | 5.3946 8.4328 | −0.192 | 0.1049 |
| Our DFT code | r2scan+rvv10 (spin) | 500 | Fr4Mn4Cl12 | 27.673 | 14 | −87529.05369 | 4.9470 8.6610 | −0.281 | 0.0622 |
